# Thermal expansion and heat capacity: FrMnCl3, polymorph S1

The nominal charges in FrMnCl3 are Fr +1, Mn +2 and Cl -1.

Thermal expansion and heat capacity of polymorph S1, from harmonic phonons in PET-MAD
| At 300 K | Value | Error bar | The bar covers |
| --- | --- | --- | --- |
| Volume expansion, first order (10⁻⁶/K) | 34.6 | ±13.9 | the two theories |
| Volume expansion, quasi-harmonic over volume (10⁻⁶/K) | 20.7 | ±14.0 | the two theories; the fit's range |
| Grüneisen parameter, αBV/Cv | 0.28 | ±0.11 | the two theories |
| Cp (J/(K mol of atoms)) | 23.58 | ±0.05 | the expansion's bar |
| Vibrational entropy (J/(K mol of atoms)) | 39.20 | not calculated | nothing |
| Static bulk modulus (GPa) | 10.2 | not calculated | nothing |
| Bulk modulus, quasi-harmonic over volume (GPa) | 11.3 | ±0.4 | the fit's range |
| Cp (J/(g K)) | 0.307 | ±0.001 | the expansion's bar |
| Debye temperature of the hot limit, from the mean square frequency (K) | 349 | not calculated | nothing |

Linear expansion of S1 at 300 K, to first order (10⁻⁶/K)
| Run | Along a | Along b | Along c | Least principal value | Middle | Greatest |
| --- | --- | --- | --- | --- | --- | --- |
| Main | 22.2 | 37.8 | 19.7 | −38.8 | 12.0 | 61.4 |

Against temperature
| T (K) | Volume expansion, first order (10⁻⁶/K) | Volume expansion, quasi-harmonic over volume (10⁻⁶/K) | Cp, first order (J/(g K)) | Bulk modulus, quasi-harmonic over volume (GPa) |
| --- | --- | --- | --- | --- |
| 100 | 26.3 | 17.8 | 0.212 | 10.5 |
| 200 | 33.1 | 21.5 | 0.285 | 10.9 |
| 300 | 34.6 | 20.7 | 0.307 | 11.3 |
| 400 | 35.1 | 19.2 | 0.316 | 11.8 |

Sources of the error bar on the first-order volume expansion of S1, added in quadrature
| Source | Arithmetic | Change (10⁻⁶/K) |
| --- | --- | --- |
| the two theories | 20.68 − 34.59 | −13.91 |

Limits and warnings
No bar covers anharmonicity beyond the quasi-harmonic level or the functional's error.
A repeat of S1 in a supercell of 90 atoms had no resistance to some strain, so it gives no value, and the results are sensitive to those settings.
Even at 100 K the two routes give 26.3 and 17.8 × 10⁻⁶/K for S1, so their difference may be partly numerical.
For these phonons DFT's structure of S1 was relaxed afresh in PET-MAD, which changed it by −6.4% in volume and up to 0.70 Å in an atom's place. The phonons are those of the result, which can differ from the search's structure too.
The potential has no spins, so magnetic order, its heat capacity and its coupling to the lattice are left out.
In S1 51% of the rms force at 600 K isn't harmonic, so its values at that temperature and above are rough.
For Fr in S1 46% of the rms force isn't harmonic at 300 K, so that element's motion is rough from there.
No separate long-range electric term is added to the phonons, so the splitting of longitudinal from transverse optical modes is missing at Γ and rough near it.
Values above room temperature assume that the phase survives.

Potential
The potential here is PET-MAD (pet-mad-s v1.6.0), an open one that learned r²SCAN and covers these elements. It has no spin–orbit coupling, and no bar covers that. Fr is given a mass of 223.02, and the heat and damage of radioactive decay are left out.

Wall time and hardware
The relaxation and the phonons at rest, under strain and at each volume, with their tests, in PET-MAD, for S1 (30 atoms in the cell): 738 s on 60 CPU cores, of which the potential used 32.




The quasi-harmonic bulk modulus rises on warming here, which is suspect. The scan over volume keeps the shape of least static
  energy at each volume, and not that of least free energy. In another structure, where that was tested by freeing all six
  strains, it had left the expansion above 300 K too low. So the quasi-harmonic values are rough, most of all when hot.